# A pull to the peak of the stress for F1-1: Li18ScAlCrGa2FeP12

Its self-consistent runs, the preliminary ones and those for corrections included. Energies and band edges depend on the cutoff and k-points, and different programs and functionals share no zero. A gap that is reported also takes in k-points off these meshes
| Program | Functional | Cutoff (eV) | Cell | Å³/atom | k-points | Energy (eV) | Band edges on its mesh (eV) | Pressure (GPa) | Largest force (eV/Å) |
| --- | --- | --- | --- | --- | --- | --- | --- | --- | --- |
| Our DFT code | r2scan+rvv10 (spin) | 500 | Li18Sc1Cr1Fe1Ga2Al1P12 | 16.377 | 10 | −30947.72136 |  | 0.296 | 0.1761 |
| Our DFT code | r2scan+rvv10 (spin) | 500 | Li18Sc1Cr1Fe1Ga2Al1P12 | 16.455 | 16 | −30947.73594 | 5.0099 5.6583 | 0.005 | 0.0042 |
| Our DFT code | r2scan+rvv10 (spin) | 500 | Li18Sc1Cr1Fe1Ga2Al1P12 | 16.455 | 34 | −30947.73592 | 5.0481 5.6104 | 0.005 | 0.0041 |
| Our DFT code | r2scan+rvv10 (spin) | 500 | Li18Sc1Cr1Fe1Ga2Al1P12 | 16.455 | 27 | −30947.73593 | 5.0457 5.6481 | 0.005 | 0.0041 |
| Our DFT code | r2scan+rvv10 (spin) | 500 | Li18Sc1Cr1Fe1Ga2Al1P12 | 16.527 | 20 | −30947.71590 | 5.0102 5.6135 | −0.247 | 0.0006 |
| Our DFT code | r2scan+rvv10 (spin) | 500 | Li18Sc1Cr1Fe1Ga2Al1P12 | 16.739 | 20 | −30947.70236 | 4.8974 5.5149 | −0.804 | 0.0011 |
| Our DFT code | r2scan+rvv10 (spin) | 500 | Li18Sc1Cr1Fe1Ga2Al1P12 | 16.628 | 20 | −30947.70398 | 4.9564 5.5500 | −0.515 | 0.0011 |
| Our DFT code | r2scan+rvv10 (spin) | 500 | Li18Sc1Cr1Fe1Ga2Al1P12 | 16.526 | 20 | −30947.70295 | 5.0122 5.6138 | −0.237 | 0.0009 |
| Our DFT code | r2scan+rvv10 (spin) | 500 | Li18Sc1Cr1Fe1Ga2Al1P12 | 16.566 | 20 | −30947.71649 | 4.9887 5.5935 | −0.354 | 0.0008 |
| Our DFT code | r2scan+rvv10 (spin) | 500 | Li18Sc1Cr1Fe1Ga2Al1P12 | 16.894 | 20 | −30947.43129 | 4.8223 5.3876 | −1.338 | 0.0007 |
| Our DFT code | r2scan+rvv10 (spin) | 500 | Li18Sc1Cr1Fe1Ga2Al1P12 | 16.905 | 20 | −30947.43134 | 4.8164 5.3823 | −1.365 | 0.0015 |
| Our DFT code | r2scan+rvv10 (spin) | 500 | Li18Sc1Cr1Fe1Ga2Al1P12 | 17.344 | 20 | −30946.55862 | 4.6184 5.0676 | −2.537 | 0.0074 |
| Our DFT code | r2scan+rvv10 (spin) | 500 | Li18Sc1Cr1Fe1Ga2Al1P12 | 17.381 | 20 | −30946.55918 | 4.6002 5.0516 | −2.610 | 0.0033 |
| Our DFT code | r2scan+rvv10 (spin) | 500 | Li18Sc1Cr1Fe1Ga2Al1P12 | 17.845 | 20 | −30945.17627 |  | −3.671 | 0.0033 |
| Our DFT code | r2scan+rvv10 (spin) | 500 | Li18Sc1Cr1Fe1Ga2Al1P12 | 17.894 | 20 | −30945.17710 |  | −3.752 | 0.0103 |
| Our DFT code | r2scan+rvv10 (spin) | 500 | Li18Sc1Cr1Fe1Ga2Al1P12 | 18.398 | 20 | −30943.33881 |  | −4.690 | 0.0042 |
| Our DFT code | r2scan+rvv10 (spin) | 500 | Li18Sc1Cr1Fe1Ga2Al1P12 | 18.452 | 20 | −30943.33992 |  | −4.760 | 0.0048 |
| Our DFT code | r2scan+rvv10 (spin) | 500 | Li18Sc1Cr1Fe1Ga2Al1P12 | 19.004 | 20 | −30941.27576 |  | −4.534 | 0.0034 |
| Our DFT code | r2scan+rvv10 (spin) | 500 | Li18Sc1Cr1Fe1Ga2Al1P12 | 19.004 | 46 | −30941.27410 |  | −4.537 | 0.0079 |
| Our DFT code | r2scan+rvv10 (spin) | 500 | Li18Sc1Cr1Fe1Ga2Al1P12 | 19.090 | 46 | −30941.36351 |  | −4.416 | 0.0025 |
| Our DFT code | r2scan+rvv10 (spin) | 500 | Li18Sc1Cr1Fe1Ga2Al1P12 | 19.202 | 46 | −30941.42935 |  | −4.196 | 0.0086 |
| Our DFT code | r2scan+rvv10 (spin) | 500 | Li18Sc1Cr1Fe1Ga2Al1P12 | 19.267 | 20 | −30941.43986 |  | −4.166 | 0.0082 |
| Our DFT code | r2scan+rvv10 (spin) | 500 | Li18Sc1Cr1Fe1Ga2Al1P12 | 19.364 | 20 | −30941.44832 |  | −4.129 | 0.0030 |
| Our DFT code | r2scan+rvv10 (spin) | 500 | Li18Sc1Cr1Fe1Ga2Al1P12 | 19.496 | 20 | −30941.46184 |  | −4.008 | 0.0083 |
| Our DFT code | r2scan+rvv10 (spin) | 500 | Li18Sc1Cr1Fe1Ga2Al1P12 | 20.117 | 20 | −30941.53423 |  | −4.158 | 0.0014 |
| Our DFT code | r2scan+rvv10 (spin) | 500 | Li18Sc1Cr1Fe1Ga2Al1P12 | 19.819 | 20 | −30941.51846 |  | −4.013 | 0.0061 |
| Our DFT code | r2scan+rvv10 (spin) | 500 | Li18Sc1Cr1Fe1Ga2Al1P12 | 19.898 | 20 | −30941.53366 |  | −3.998 | 0.0098 |
| Our DFT code | r2scan+rvv10 (spin) | 500 | Li18Sc1Cr1Fe1Ga2Al1P12 | 18.174 | 20 | −30944.31174 |  | −4.292 | 0.0060 |
| Our DFT code | r2scan+rvv10 (spin) | 500 | Li18Sc1Cr1Fe1Ga2Al1P12 | 19.182 | 20 | −30942.35356 |  | −4.282 | 0.0046 |
| Our DFT code | r2scan+rvv10 (spin) | 500 | Li18Sc1Cr1Fe1Ga2Al1P12 | 19.204 | 20 | −30942.35962 |  | −4.277 | 0.0084 |
| Our DFT code | r2scan+rvv10 (spin) | 500 | Li18Sc1Cr1Fe1Ga2Al1P12 | 18.313 | 20 | −30943.83842 |  | −4.537 | 0.0077 |
| Our DFT code | r2scan+rvv10 (spin) | 500 | Li18Sc1Cr1Fe1Ga2Al1P12 | 18.830 | 20 | −30942.82285 |  | −4.735 | 0.0045 |
| Our DFT code | r2scan+rvv10 (spin) | 500 | Li18Sc1Cr1Fe1Ga2Al1P12 | 18.774 | 20 | −30942.82410 |  | −4.676 | 0.0115 |
